# The insertion of one atom for F1-1: Zn4Cu5Si2

Its self-consistent runs, the preliminary ones and those for corrections included. Energies and band edges depend on the cutoff and k-points, and different programs and functionals share no zero
| Program | Functional | Cutoff (eV) | Cell | Å³/atom | k-points | Energy (eV) | Pressure (GPa) | Largest force (eV/Å) |
| --- | --- | --- | --- | --- | --- | --- | --- | --- |
| VASP | r2scan+rvv10 | 600 | Cu11Zn8Si4 | 12.551 | 19 | −219.44389 | 0.453 | 0.5783 |
| VASP | r2scan+rvv10 (spin) | 600 | Cu11Zn8Si4 | 12.551 | 19 | −219.44389 | 0.488 | 0.5780 |
| VASP | r2scan+rvv10 (spin) | 600 | Cu11Zn8Si4 | 12.551 | 19 | −219.44389 | 0.483 | 0.5780 |
| VASP | r2scan+rvv10 | 600 | Cu11Zn8Si4 | 12.525 | 19 | −219.68635 | 0.047 | 0.0132 |
| VASP | r2scan+rvv10 | 600 | Cu11Zn8Si4 | 12.586 | 19 | −219.13952 | 0.434 | 0.4086 |
| VASP | r2scan+rvv10 (spin) | 600 | Cu11Zn8Si4 | 12.586 | 19 | −219.13952 | 0.490 | 0.4090 |
| VASP | r2scan+rvv10 (spin) | 600 | Cu11Zn8Si4 | 12.586 | 19 | −219.13952 | 0.499 | 0.4088 |
| VASP | r2scan+rvv10 | 600 | Cu11Zn8Si4 | 12.601 | 19 | −219.29887 | −0.081 | 0.0181 |
| VASP | r2scan+rvv10 | 600 | Cu11Zn8Si4 | 12.526 | 19 | −219.68686 | −0.019 | 0.0021 |
| VASP | r2scan+rvv10 | 600 | Cu11Zn8Si4 | 12.526 | 50 | −219.63943 | 0.237 | 0.0626 |
| VASP | r2scan+rvv10 | 600 | Cu10Zn8Si4 | 12.674 | 14 | −209.31812 | 0.000 | 0.0021 |
| VASP | r2scan+rvv10 | 600 | Cu10Zn8Si4 | 12.674 | 33 | −209.35180 | 0.291 | 0.0467 |
| VASP | r2scan+rvv10 | 600 | Cu10Zn8Si4 | 12.684 | 19 | −209.31705 | −0.077 | 0.0193 |
| VASP | r2scan+rvv10 | 600 | Cu10Zn8Si4 | 12.684 | 50 | −209.34966 | 0.228 | 0.0552 |
| VASP | r2scan+rvv10 (spin) | 500 | Cu16Si4 | 11.700 | 4 | −205.63781 |  | 0.0251 |
| VASP | r2scan+rvv10 | 600 | Cu16Si4 | 11.545 | 6 | −205.21807 | 0.127 | 0.0027 |
| VASP | r2scan+rvv10 (spin) | 500 | Cu16Si4 | 11.545 | 11 | −205.45633 |  | 0.2120 |
| VASP | r2scan+rvv10 | 500 | Cu16Si4 | 11.545 | 11 | −205.45634 |  | 0.2120 |
| VASP | r2scan+rvv10 | 600 | Cu16Si4 | 11.545 | 22 | −205.35484 | −0.018 | 0.1919 |
| VASP | r2scan+rvv10 (spin) | 500 | Zn16Cu10 | 12.811 | 4 | −244.82243 |  | 0.0563 |
| VASP | r2scan+rvv10 | 600 | Zn16Cu10 | 12.660 | 4 | −244.75287 | 0.064 | 0.0014 |
| VASP | r2scan+rvv10 (spin) | 500 | Zn16Cu10 | 12.660 | 10 | −244.57433 |  | 0.0302 |
| VASP | r2scan+rvv10 | 500 | Zn16Cu10 | 12.660 | 10 | −244.57431 |  | 0.0291 |
| VASP | r2scan+rvv10 | 600 | Zn16Cu10 | 12.660 | 16 | −244.63625 | −0.765 | 0.0280 |
